# A search for the first reaction for S2: LuTa3SeBr22

Its self-consistent runs, the preliminary ones and those for corrections included. Energies and band edges depend on the cutoff and k-points, and different programs and functionals share no zero
| Program | Functional | Cutoff (eV) | Cell | Å³/atom | k-points | Energy (eV) | Pressure (GPa) | Largest force (eV/Å) |
| --- | --- | --- | --- | --- | --- | --- | --- | --- |
| VASP | r2scan+rvv10 (spin) | 500 | Lu2Br6 | 36.146 | 10 | −169.46352 |  | 0.1085 |
| VASP | r2scan+rvv10 | 600 | Lu2Br6 | 32.996 | 7 | −169.54857 | −0.035 | 0.0069 |
| VASP | r2scan+rvv10 | 600 | Lu2Br6 | 32.996 | 33 | −169.54949 | −0.031 | 0.0065 |
| VASP | r2scan+rvv10 (spin) | 500 | Ta8Br40 | 34.390 | 3 | −978.43692 |  | 0.1419 |
| VASP | r2scan+rvv10 | 600 | Ta8Br40 | 30.998 | 3 | −979.00164 | 0.004 | 0.0245 |
| VASP | r2scan+rvv10 | 600 | Ta8Br40 | 30.998 | 8 | −979.00686 | 0.014 | 0.0259 |
| VASP | r2scan+rvv10 (spin) | 500 | Ta2Se2Br18 | 34.907 | 4 | −378.96340 |  | 0.1740 |
| VASP | r2scan+rvv10 | 600 | Ta2Se2Br18 | 31.368 | 4 | −379.28175 | 0.017 | 0.0151 |
| VASP | r2scan+rvv10 | 600 | Ta2Se2Br18 | 31.368 | 15 | −379.28895 | 0.024 | 0.0167 |
| VASP | r2scan+rvv10 (spin) | 500 | Ag5Br6 | 25.247 | 10 | −176.70958 |  | 0.0369 |
| VASP | r2scan+rvv10 | 600 | Ag5Br6 | 24.564 | 12 | −176.87968 | −0.010 | 0.0136 |
| VASP | r2scan+rvv10 (spin) | 500 | Ag5Br6 | 24.564 | 22 | −176.72964 |  | 0.0163 |
| VASP | r2scan+rvv10 | 500 | Ag5Br6 | 24.564 | 22 | −176.72964 |  | 0.0157 |
| VASP | r2scan+rvv10 (spin) | 500 | Ag5Br6 | 24.564 | 22 | −176.72964 |  | 0.0164 |
| VASP | r2scan+rvv10 (spin) | 500 | Ag5Br6 | 24.564 | 22 | −176.72964 |  | 0.0162 |
| VASP | r2scan+rvv10 (spin) | 500 | Ag5Br6 | 24.564 | 22 | −176.72964 |  | 0.0165 |
| VASP | r2scan+rvv10 | 600 | Ag5Br6 | 24.564 | 63 | −176.83128 | 0.080 | 0.0183 |
| VASP | r2scan+rvv10 (spin) | 500 | Ag2Br2 | 24.278 | 22 | −65.35922 |  | 0.0236 |
| VASP | r2scan+rvv10 | 600 | Ag2Br2 | 23.610 | 14 | −65.40734 | 0.035 | 0.0174 |
| VASP | r2scan+rvv10 | 600 | Ag2Br2 | 23.610 | 67 | −65.41058 | 0.064 | 0.0176 |
| VASP | r2scan+rvv10 (spin) | 500 | Br12Se4Ta2 | 34.085 | 7 | −327.71289 |  | 0.2175 |
| VASP | r2scan+rvv10 | 600 | Br12Se4Ta2 | 30.841 | 5 | −327.91617 | −0.001 | 0.0223 |
| VASP | r2scan+rvv10 | 600 | Br12Se4Ta2 | 30.758 | 5 | −327.91574 | 0.018 | 0.0100 |
| VASP | r2scan+rvv10 | 600 | Br12Se4Ta2 | 30.758 | 21 | −327.92240 | 0.028 | 0.0155 |
